# The linear electro-optic effect: LiGaPdI4, polymorph S1

The nominal charges in LiGaPdI4 are Li +1, Ga +1, Pd +2 and I -1.

The modes are from r²SCAN+rVV10, and the response to a field from r²SCAN, in our DFT code.

A field changes the inverse of ε∞ by r times the field, which is the linear electro-optic effect. In a field too fast for the crystal to change its shape, r has two parts. The electrons' is −4d/n⁴ along a principal axis, from the second-harmonic tensor d that was calculated with the piezoelectricity. In pm/V, with the light's pairs xx, yy, zz, yz, xz and xy as rows and the field along x, y and z as columns, it is:

```
0.000  0.000  0.000
0.000  0.000  0.000
0.000  0.000  0.000
0.000  0.000  0.000
0.000  0.000  0.000
0.000  0.000  0.000
```

The ions' part comes from modes that both carry a dipole p and have a Raman tensor R. A field E moves the mode by p·E/ω², which changes ε∞ by 4πR/V times that. The dipoles and tensors are those calculated for the infrared and Raman spectra. Each mode gives the following to r₄₁, the largest entry of the whole, and to its own largest entry, in pm/V:

| cm⁻¹ | Symmetry | Size of p (e/√amu) | Size of R (Å²/√amu) | To r₄₁ | Its largest |
| --- | --- | --- | --- | --- | --- |
| 35.8 | E | 0.0097 | 0.557 | -0.0143 | 0.0143 |
| 45.2 | E | 0.0610 | 1.267 | 0.1283 | 0.1283 |
| 52.8 | E | 0.0486 | 1.688 | -0.0995 | 0.0995 |
| 55.8 | E | 0.0218 | 2.766 | 0.0657 | 0.0657 |
| 59.9 | E | 0.0418 | 1.188 | 0.0467 | 0.0467 |
| 65.8 | E | 0.1486 | 0.719 | -0.0835 | 0.0835 |
| 68.6 | E | 0.2835 | 3.448 | -0.7037 | 0.7037 |
| 77.5 | E | 0.0931 | 0.077 | 0.0041 | 0.0041 |
| 81.3 | E | 0.1566 | 1.173 | -0.0940 | 0.0940 |
| 84.9 | E | 0.1556 | 3.833 | -0.2797 | 0.2797 |
| 102.0 | E | 0.0592 | 1.529 | 0.0294 | 0.0294 |
| 114.5 | E | 0.0233 | 3.499 | 0.0211 | 0.0211 |
| 137.6 | E | 0.2393 | 3.504 | 0.1498 | 0.1498 |
| 161.0 | E | 0.2312 | 1.702 | 0.0514 | 0.0514 |
| 170.4 | E | 0.3798 | 0.636 | 0.0282 | 0.0282 |
| 174.2 | E | 0.8927 | 4.273 | -0.4253 | 0.4253 |
| 180.7 | E | 0.8875 | 1.521 | 0.1400 | 0.1400 |
| 212.3 | E | 0.1485 | 1.700 | -0.0190 | 0.0190 |
| 219.2 | E | 0.9309 | 3.957 | 0.2593 | 0.2593 |
| 253.6 | E | 0.6853 | 3.478 | 0.1255 | 0.1255 |

Together with the electrons' part, the tensor at zero strain is:

```
 0.000   0.000   0.000
 0.000   0.000   0.000
 0.000   0.000   0.000
-0.670   0.000   0.000
 0.000   0.670   0.000
 0.000   0.000   0.000
```

So r₄₁ is -0.000 from the electrons plus -0.670 from the ions, or -0.670 pm/V. The estimate for d gives an error under 0.001, an error of 0.601 Å² in each atom's Raman slopes 0.077, the tests of the frequencies 0.010 and the error of ε∞ 0.006, which is 0.078 in quadrature. A slow field also strains the crystal, which adds a part that isn't included. The light's frequency is taken as zero.

The error bars are numerical, and rounded up. They leave out the functional's own error, which is usually the larger, and all effects of temperature.
